# An interface by DFT for S1: Na5SbO

Its self-consistent runs, the preliminary ones and those for corrections included. Energies and band edges depend on the cutoff and k-points, and different programs and functionals share no zero. A gap that is reported also takes in k-points off these meshes
| Program | Functional | Cutoff (eV) | Cell | Å³/atom | k-points | Energy (eV) | Band edges on its mesh (eV) | Pressure (GPa) | Largest force (eV/Å) |
| --- | --- | --- | --- | --- | --- | --- | --- | --- | --- |
| Our DFT code | r2scan | 500 | Na20Sb4O4 | 21.218 | 8 | −58057.96858 | 4.1158 5.5022 | 0.547 | 0.0272 |
| Our DFT code | r2scan | 500 | Na20Sb4O4 | 21.630 | 8 | −58057.99401 | 3.9699 5.3018 | −0.005 | 0.0082 |
| Our DFT code | r2scan | 500 | Na20Sb4O4 | 21.630 | 22 | −58058.00090 | 3.9688 5.3014 | −0.001 | 0.0082 |
| Our DFT code | r2scan | 500 | Pd1 | 14.716 | 29 | −6985.71840 |  | 3.394 | 0.0000 |
| Our DFT code | r2scan | 500 | Pd1 | 14.912 | 195 | −6985.74012 |  | 0.015 | 0.0000 |
| Our DFT code | r2scan | 500 | Pd1 | 14.921 | 413 | −6985.73844 |  | 0.000 | 0.0000 |
| Our DFT code | r2scan | 500 | Na20Sb4O4 | 38.209 | 4 | −58056.12327 | 0.6830 1.9103 | −0.218 | 0.0134 |
| Our DFT code | r2scan | 500 | Na20Sb4O4 | 38.209 | 9 | −58056.16170 | 0.6812 1.9084 | −0.219 | 0.0139 |
| Our DFT code | r2scan | 500 | Na20Sb4O4 | 21.630 | 18 | −58057.99502 | 3.9698 5.3018 | −0.002 | 0.0079 |
| Our DFT code | r2scan | 500 | Pd6 | 30.608 | 36 | −41912.75061 |  | −1.243 | 0.0014 |
| Our DFT code | r2scan | 500 | Pd6 | 30.608 | 66 | −41912.75749 |  | −1.251 | 0.0080 |
| Our DFT code | r2scan | 500 | Pd1 | 14.921 | 3582 | −6985.73613 |  | 0.111 | 0.0000 |
| Our DFT code | r2scan | 500 | Pd6 | 30.211 | 92 | −41912.73262 |  | −0.925 | 0.0032 |
| Our DFT code | r2scan | 500 | Na20Sb4O4Pd30 | 26.257 | 13 | −267624.01927 |  | −0.233 | 0.0945 |
| Our DFT code | r2scan | 500 | Na20Sb4O4Pd30 | 26.257 | 34 | −267624.02954 |  | −0.239 | 0.0841 |
| Our DFT code | r2scan | 500 | Na20Sb4O4 | 54.390 | 25 | −58056.17048 | −0.6291 0.5879 | −0.153 | 0.0140 |
| Our DFT code | r2scan | 500 | Pd30 | 50.764 | 34 | −209563.68410 |  | −0.561 | 0.0098 |
